# Isotope shifts of the vibrations: Hf8GaMo4, polymorph F2

Hf8GaMo4 is treated as an alloy, with no charges.

Settings, polymorph F2 of Hf8GaMo4
Our DFT code, 500 eV, 0 K, no spin or spin–orbit coupling; structure and forces: r²SCAN+rVV10
state that was run: F2-1
occupations: Gaussian smearing of 0.1 eV; no gap in r²SCAN+rVV10 on the 11×4×2 k-mesh
within 0.02 Å the structure has the symmetry C2/m, so a line or a tensor's entry that only P-1 allows may be a remnant of the relaxation
not calculated: anharmonicity, mixtures of isotopes

Largest harmonic isotope shift of an unmixed mode for each substitution, polymorph F2 of Hf8GaMo4
isotope  cm⁻¹   symmetry  element's share  shift (cm⁻¹)
⁷¹Ga     157.0  Au        83%              -1.10
¹⁰⁰Mo    218.4  Ag        96%              -4.20
